# A molecule's splitting by DFT for F2-1: Y12ZnSn4

Its self-consistent runs, the preliminary ones and those for corrections included. Energies and band edges depend on the cutoff and k-points, and different programs and functionals share no zero. A gap that is reported also takes in k-points off these meshes
| Program | Functional | Cutoff (eV) | Cell | Å³/atom | k-points | Energy (eV) | Band edges on its mesh (eV) | Pressure (GPa) | Largest force (eV/Å) |
| --- | --- | --- | --- | --- | --- | --- | --- | --- | --- |
| Our DFT code | r2scan | 500 | Y24Zn2Sn8 | 29.161 | 7 | −147611.58210 |  | 0.602 | 0.0347 |
| Our DFT code | r2scan | 500 | Y24Zn2Sn8 | 29.484 | 15 | −147611.59185 |  | −0.000 | 0.0020 |
| Our DFT code | r2scan | 500 | Y24Zn2Sn8 | 29.484 | 32 | −147611.58858 |  | 0.002 | 0.0048 |
| Our DFT code | r2scan | 500 | Y24Sn8Zn2 | 67.839 | 7 | −147598.96755 |  | −0.271 | 0.5075 |
| Our DFT code | r2scan | 500 | Y24Sn8Zn2 | 67.839 | 7 | −147599.12547 |  | −0.390 | 0.4542 |
| Our DFT code | r2scan | 500 | Y24Sn8Zn2 | 67.839 | 7 | −147599.03214 |  | −0.405 | 0.4193 |
| Our DFT code | r2scan | 500 | N2 | 975.000 | 1 | −769.62410 | −10.6329 −1.5162 | 0.000 | 0.0026 |
| Our DFT code | r2scan | 500 | Y24Sn8Zn2N2 | 64.070 | 5 | −148373.27788 |  | −0.572 | 0.5449 |
| Our DFT code | r2scan | 500 | Y24Sn8Zn2 | 67.839 | 4 | −147599.11472 |  | −0.390 | 0.4511 |
| Our DFT code | r2scan | 500 | Y24Sn8Zn2N2 | 64.070 | 5 | −148373.21465 |  | −0.549 | 0.6323 |
| Our DFT code | r2scan | 500 | Y24Sn8Zn2N2 | 64.070 | 5 | −148373.34239 |  | −0.549 | 0.5028 |
| Our DFT code | r2scan | 500 | Y24Sn8Zn2N2 | 64.070 | 5 | −148373.35181 |  | −0.536 | 0.5039 |
| Our DFT code | r2scan | 500 | Y24Sn8Zn2N2 | 64.070 | 5 | −148373.35394 |  | −0.524 | 0.5057 |
| Our DFT code | r2scan | 500 | Y24Sn8Zn2N2 | 64.070 | 5 | −148373.58380 |  | −0.419 | 1.8455 |
| Our DFT code | r2scan | 500 | Y24Sn8Zn2N2 | 64.070 | 5 | −148373.26893 |  | −0.553 | 0.4768 |
| Our DFT code | r2scan | 500 | Y24Sn8Zn2N2 | 64.070 | 5 | −148373.27729 |  | −0.535 | 0.4796 |
| Our DFT code | r2scan | 500 | Y24Sn8Zn2N2 | 64.070 | 5 | −148373.27983 |  | −0.529 | 0.4794 |
| Our DFT code | r2scan | 500 | Y24Sn8Zn2N2 | 64.070 | 5 | −148373.52040 |  | −0.431 | 2.0023 |
| Our DFT code | r2scan | 500 | Y24Sn8Zn2N2 | 64.070 | 5 | −148368.74648 |  | −0.416 | 0.9722 |
| Our DFT code | r2scan | 500 | Y24Sn8Zn2N2 | 64.070 | 5 | −148368.79212 |  | −0.442 | 0.4370 |
| Our DFT code | r2scan | 500 | Y24Sn8Zn2N2 | 64.070 | 5 | −148369.00253 | 2.7878 2.8049 | −0.592 | 0.4220 |
| Our DFT code | r2scan | 500 | Y24Sn8Zn2N2 | 64.070 | 5 | −148369.12909 | 2.7765 2.7913 | −0.471 | 0.4601 |
| Our DFT code | r2scan | 500 | Y24Sn8Zn2N2 | 64.070 | 5 | −148369.15795 | 2.7584 2.7684 | −0.469 | 0.4602 |
| Our DFT code | r2scan | 500 | Y24Sn8Zn2N2 | 64.070 | 5 | −148369.57032 |  | −0.523 | 0.7426 |
| Our DFT code | r2scan | 500 | Y24Sn8Zn2N2 | 64.070 | 5 | −148370.66698 |  | −0.655 | 0.7972 |
| Our DFT code | r2scan | 500 | Y24Sn8Zn2N2 | 64.070 | 5 | −148371.92576 |  | −0.581 | 0.6949 |
| Our DFT code | r2scan | 500 | Y24Sn8Zn2N2 | 64.070 | 5 | −148372.19136 | 2.6678 2.6802 | −0.593 | 0.6472 |
| Our DFT code | r2scan | 500 | Y24Sn8Zn2N2 | 64.070 | 5 | −148372.97183 | 2.7614 2.7830 | −0.792 | 1.1065 |
| Our DFT code | r2scan | 500 | Y24Sn8Zn2N2 | 64.070 | 5 | −148373.96744 |  | −0.807 | 0.6015 |
| Our DFT code | r2scan | 500 | Y24Sn8Zn2N2 | 64.070 | 5 | −148374.04958 |  | −0.673 | 0.4985 |
| Our DFT code | r2scan | 500 | Y24Sn8Zn2N2 | 64.070 | 5 | −148374.07024 |  | −0.608 | 0.5252 |
| Our DFT code | r2scan | 500 | Y24Sn8Zn2N2 | 64.070 | 5 | −148374.05491 |  | −0.625 | 0.4973 |
| Our DFT code | r2scan | 500 | Y24Sn8Zn2N2 | 64.070 | 5 | −148374.18612 |  | −0.568 | 0.4964 |
| Our DFT code | r2scan | 500 | Y24Sn8Zn2N2 | 64.070 | 5 | −148375.52342 | 2.7316 2.7349 | −0.406 | 0.5874 |
| Our DFT code | r2scan | 500 | Y24Sn8Zn2N2 | 64.070 | 13 | −148373.36216 |  | −0.526 | 0.5091 |
| Our DFT code | r2scan | 500 | Y24Sn8Zn2 | 67.839 | 9 | −147599.12567 |  | −0.391 | 0.4538 |
| Our DFT code | r2scan | 500 | Y24Sn8Zn2 | 67.839 | 5 | −147599.11405 |  | −0.398 | 0.4454 |
| Our DFT code | r2scan | 500 | Y24Sn8Zn2N2 | 64.070 | 13 | −148374.20041 |  | −0.571 | 0.4975 |
| Our DFT code | r2scan | 500 | Y24Sn8Zn2 | 67.839 | 5 | −147599.11272 |  | −0.386 | 0.4386 |
| Our DFT code | r2scan | 500 | Y24Sn8Zn2N2 | 64.070 | 13 | −148375.53896 |  | −0.407 | 0.5954 |

Further known sources of error: the slab's atoms that were held still.
